# The study of a defect in HSE06 for F1-1: K6CaPbSe4O12F2

Its self-consistent runs, the preliminary ones and those for corrections included. Energies and band edges depend on the cutoff and k-points, and different programs and functionals share no zero. A gap that is reported also takes in k-points off these meshes
| Program | Functional | Cutoff (eV) | Cell | Å³/atom | k-points | Energy (eV) | Band edges on its mesh (eV) | Pressure (GPa) | Largest force (eV/Å) |
| --- | --- | --- | --- | --- | --- | --- | --- | --- | --- |
| Our DFT code | r2scan+rvv10 | 500 | K12Ca2Pb2Se8O24F4 | 16.963 | 7 | −106690.07661 | 4.7019 9.1522 | −0.259 | 0.1814 |
| Our DFT code | r2scan+rvv10 | 500 | K12Ca2Pb2Se8O24F4 | 16.947 | 7 | −106690.08281 | 4.7108 9.1807 | −0.000 | 0.0002 |
| Our DFT code | r2scan+rvv10 | 500 | K12Ca2Pb2Se8O24F4 | 16.947 | 26 | −106690.08264 | 4.7291 9.1747 | 0.000 | 0.0004 |
| Our DFT code | r2scan (the frozen core as stored) | 500 | K12Ca2Pb2Se8O24F4 | 16.947 | 7 | −106725.28829 | 4.7254 9.2301 | 0.894 | 0.0754 |
| Our DFT code | r2scan (the frozen core as stored) | 500 | K12Ca2Pb2Se8O24F4 | 16.947 | 26 | −106725.28812 | 4.7434 9.2237 | 0.894 | 0.0754 |
| Our DFT code | r2scan (the frozen core as stored) | 500 | K12Ca2Pb2Se8O24F4 | 16.947 | 26 | −106725.28812 | 4.7434 9.2237 |  |  |
| Our DFT code | hse06 (the frozen core as stored) | 500 | K12Ca2Pb2Se8O24F4 | 16.947 | 4 | −106544.15129 | 4.1851 9.5242 |  |  |
| Our DFT code | r2scan (the frozen core as stored) | 500 | K12Ca2Pb2Se8O24F4 | 16.947 | 14 | −106725.28808 | 4.7510 9.2461 | 0.894 | 0.0754 |
| VASP | r2scan | 420 | K12Ca2Pb2Se8O24F4 | 16.947 | 14 | −563.11159 |  | 0.152 | 0.2540 |
| VASP | r2scan+rvv10 | 420 | K12Ca2Pb2Se8O24F4 | 16.947 | 14 | −552.25432 |  | −0.688 | 0.3265 |
| Our DFT code | r2scan | 500 | K12Ca2Pb2Se8O24F4 | 16.947 | 7 | −106725.26359 | 4.7281 9.2327 | 0.919 | 0.0647 |
| Our DFT code | r2scan | 500 | K12Ca2Pb2Se8O24F4 | 16.947 | 26 | −106725.26342 | 4.7462 9.2264 | 0.919 | 0.0647 |
| Our DFT code | r2scan | 500 | K12Ca2Pb2Se8O24F4 | 16.947 | 7 | −106725.26359 | 4.7281 9.2327 |  |  |

Its other runs
| Program | Run | Functional | Cutoff or basis | Atoms | k-mesh | Charge | Energy (eV) | Levels round the gap (eV) |
| --- | --- | --- | --- | --- | --- | --- | --- | --- |
| VASP | supercell | pbesol | 420 eV | 104 | one point |  | −555.69755 | −0.456 −0.401 3.529 3.619 |
| VASP | supercell | pbesol | 420 eV | 104 | one point | +3 | −558.32213 | −0.380 −0.243 0.724 3.504 |
| VASP | supercell | pbesol | 420 eV | 104 | one point | +3 | −558.25522 | −0.335 −0.203 0.867 3.481 |
| VASP | supercell | pbesol | 420 eV | 104 | one point | +3 | −558.64278 | −0.314 −0.210 0.859 3.531 |
| VASP | supercell | pbesol | 420 eV | 104 | one point | +1 | −557.96165 | −0.325 −0.262 3.587 3.678 |
| VASP | supercell | pbesol | 420 eV | 104 | one point | +1 | −557.97092 | −0.339 −0.244 3.517 3.668 |
| VASP | supercell | pbesol | 420 eV | 104 | one point | +1 | −558.00728 | −0.314 −0.247 3.534 3.634 |
| VASP | supercell | pbesol | 420 eV | 104 | one point | +1 | −557.99017 | −0.336 −0.246 3.572 3.672 |
| VASP | supercell | pbesol | 420 eV | 104 | one point | +1 | −557.97230 | −0.331 −0.271 3.587 3.686 |
| VASP | supercell | pbesol | 420 eV | 104 | one point | -1 | −552.51926 | −0.338 2.384 3.510 3.643 |
| VASP | supercell | pbesol | 420 eV | 104 | one point | -1 | −552.52264 | −0.338 2.376 3.507 3.643 |
| VASP | supercell | pbesol | 420 eV | 104 | one point | -1 | −552.52079 | −0.333 2.376 3.516 3.653 |
| VASP | supercell | pbesol | 420 eV | 104 | one point | -1 | −552.50666 | −0.336 2.403 3.507 3.639 |
| VASP | supercell | pbesol | 420 eV | 104 | one point | -1 | −552.50794 | −0.335 2.395 3.505 3.636 |
| VASP | supercell | pbesol | 420 eV | 104 | one point |  | −555.20093 | −0.302 2.350 3.550 3.656; −0.360 −0.297 3.041 3.573 |
| VASP | supercell | pbesol | 420 eV | 104 | one point |  | −555.20117 | −0.317 2.322 3.546 3.657; −0.366 −0.313 3.022 3.568 |
| VASP | supercell | pbesol | 420 eV | 104 | one point |  | −555.19856 | −0.304 2.339 3.537 3.650; −0.355 −0.300 3.030 3.567 |
| VASP | supercell | pbesol | 420 eV | 104 | one point | +2 | −557.88841 | −0.265 −0.062 3.515 3.654; −0.359 −0.252 0.210 3.520 |
| VASP | supercell | pbesol | 420 eV | 104 | one point | +2 | −557.83101 | −0.269 −0.195 3.552 3.620; −0.346 −0.180 −0.098 3.563 |
| VASP | supercell | pbesol | 420 eV | 104 | one point | +2 | −557.92797 | −0.262 −0.057 3.427 3.654; −0.340 −0.248 0.214 3.431 |
| VASP | supercell | r2scan+rvv10 | 420 eV | 104 | one point |  | −1104.62357 | −0.641 −0.572 3.892 3.990 |
| VASP | supercell | r2scan+rvv10 | 420 eV | 104 | one point | +3 | −1154.27297 | −0.416 −0.295 1.099 3.868 |
| VASP | supercell | r2scan+rvv10 | 420 eV | 104 | one point | +1 | −1154.12572 | −0.441 −0.357 3.886 3.999 |
| VASP | supercell | r2scan+rvv10 | 420 eV | 104 | one point | -1 | −1148.33187 | −0.384 2.427 3.895 4.035 |
| VASP | supercell | r2scan+rvv10 | 420 eV | 104 | one point |  | −1151.28917 | −0.431 2.191 3.925 4.056; −0.487 −0.428 3.403 3.959 |
| VASP | supercell | r2scan+rvv10 | 420 eV | 104 | one point | +2 | −1153.94759 | −0.383 −0.273 3.837 4.030; −0.450 −0.350 0.224 3.842 |
| VASP | supercell distorted for a carrier | pbesol | 420 eV | 104 | one point | +3 | −557.97429 | −0.320 −0.200 0.014 3.484 |
| VASP | supercell distorted for a carrier | pbesol | 420 eV | 104 | one point | +3 | −557.90799 | −0.318 −0.201 0.014 3.483 |
| VASP | supercell distorted for a carrier | pbesol | 420 eV | 104 | one point | +3 | −557.90463 | −0.322 −0.187 0.032 3.457 |
| VASP | supercell distorted for a carrier | pbesol | 420 eV | 104 | one point | +3 | −557.89040 | −0.313 −0.198 0.004 3.480 |
| VASP | supercell distorted for a carrier | pbesol | 420 eV | 104 | one point | +3 | −557.94881 | −0.308 −0.189 0.021 3.446 |
| VASP | supercell distorted for a carrier | r2scan+rvv10 | 420 eV | 104 | one point | +3 | −1153.92422 | −0.340 −0.279 −0.010 3.884 |
| VASP | supercell distorted for a carrier | r2scan+rvv10 | 420 eV | 104 | one point | +3 | −1153.88980 | −0.342 −0.293 −0.076 3.872 |
| VASP | supercell | pbesol | 420 eV | 104 | one point | +3 | −558.26567 | −0.333 −0.198 0.833 3.476 |
| VASP | supercell | pbesol | 420 eV | 104 | one point | +3 | −558.26497 | −0.329 −0.197 0.860 3.480 |
| VASP | supercell | pbesol | 420 eV | 104 | one point |  | −555.69616 | −0.457 −0.389 3.518 3.616 |
| VASP | supercell | hse06 | 420 eV | 104 | one point | +3 | −662.01160 | −0.973 −0.828 1.341 4.205 |
| VASP | supercell | hse06 | 420 eV | 104 | one point |  | −659.53448 | −1.173 −1.090 4.233 4.332 |
| VASP | supercell | hse06 | 420 eV | 104 | one point | +2 | −661.55024 | −0.931 −0.795 4.186 4.382; −0.989 −0.869 0.328 4.191 |
| VASP | supercell | hse06 | 420 eV | 104 | one point | +1 | −661.86016 | −0.976 −0.880 4.224 4.336 |
| VASP | supercell | hse06 | 420 eV | 104 | one point |  | −658.90771 | −0.956 2.015 4.255 4.405; −1.024 −0.952 3.687 4.295 |
| VASP | supercell | hse06 | 420 eV | 104 | one point | -1 | −655.91014 | −0.953 2.259 4.232 4.375 |
